# A swap for S40: Na2Li2TiSiF12

Its self-consistent runs, the preliminary ones and those for corrections included. Energies and band edges depend on the cutoff and k-points, and different programs and functionals share no zero. A gap that is reported also takes in k-points off these meshes
| Program | Functional | Cutoff (eV) | Cell | Å³/atom | k-points | Energy (eV) | Band edges on its mesh (eV) | Pressure (GPa) | Largest force (eV/Å) |
| --- | --- | --- | --- | --- | --- | --- | --- | --- | --- |
| Our DFT code | r2scan+rvv10 | 500 | Na4Li4Ti2Si2F24 | 10.788 | 15 | −32537.02444 | 0.7599 6.0405 | 0.120 | 0.0452 |
| Our DFT code | r2scan+rvv10 | 500 | Na4Li4Ti2Si2F24 | 10.824 | 15 | −32537.02698 | 0.7313 6.0029 | 0.009 | 0.0073 |
| Our DFT code | r2scan+rvv10 | 500 | Na4Li4Ti2Si2F24 | 10.824 | 38 | −32537.02695 | 0.7311 6.0054 | 0.009 | 0.0073 |
| Our DFT code | r2scan+rvv10 | 500 | Na12Li12Ti6Si6F72 | 10.824 | 4 | −97610.97839 | 0.7382 6.0006 | 0.057 | 0.0155 |
| Our DFT code | r2scan+rvv10 (spin) | 500 | Na12Li12Ti6Si6F72 | 10.824 | 4 | −97610.97839 | 0.7382 6.0006 | 0.056 | 0.0154 |
| Our DFT code | r2scan+rvv10 | 500 | Na12Li12Ti6Si6F72 | 10.824 | 4 | −97610.37191 | 0.7997 5.9040 | 0.333 | 0.0078 |
| Our DFT code | r2scan+rvv10 (spin) | 500 | Na12Li12Ti6Si6F72 | 10.824 | 4 | −97610.37191 | 0.7997 5.9040 | 0.333 | 0.0078 |
| Our DFT code | r2scan+rvv10 | 500 | Na12Li12Ti6Si6F72 | 10.824 | 4 | −97610.36499 | 0.7410 5.9293 | 0.274 | 0.0036 |
| Our DFT code | r2scan+rvv10 (spin) | 500 | Na12Li12Ti6Si6F72 | 10.824 | 4 | −97610.36499 | 0.7410 5.9293 | 0.274 | 0.0036 |
| Our DFT code | r2scan+rvv10 | 500 | Na4Li4Ti2Si2F24 | 10.824 | 19 | −32537.02703 | 0.7313 6.0029 | 0.009 | 0.0073 |
| Our DFT code | r2scan+rvv10 | 500 | Na4Li4Ti2Si2F24 | 10.824 | 15 | −32537.02698 | 0.7313 6.0029 |  |  |
| Our DFT code | r2scan+rvv10 | 500 | Na4Li4Ti2Si2F24 | 10.824 | 10 | −32537.02666 | 0.7330 6.0029 | 0.009 | 0.0073 |
| Our DFT code | r2scan+rvv10 | 500 | Na12Li12Ti6Si6F72 | 10.824 | 7 | −97610.97950 | 0.7363 6.0017 | 0.057 | 0.0153 |
| Our DFT code | r2scan+rvv10 | 500 | Na12Li12Ti6Si6F72 | 10.824 | 4 | −97611.07999 | 0.7305 6.0045 | 0.004 | 0.0068 |
| Our DFT code | r2scan+rvv10 | 500 | Na12Ti6Li12Si6F72 | 10.824 | 4 | −97604.62972 | 2.8900 4.4059 | 1.267 | 0.0262 |
| Our DFT code | r2scan+rvv10 (spin) | 500 | Na12Ti6Li12Si6F72 | 10.824 | 4 | −97604.62972 | 2.8900 4.4058 | 1.267 | 0.0262 |
| Our DFT code | r2scan+rvv10 | 500 | Na12Ti6Li12Si6F72 | 10.824 | 7 | −97604.63083 | 2.8900 4.4058 | 1.267 | 0.0262 |
| Our DFT code | r2scan+rvv10 | 500 | Na12Li12Ti6Si6F72 | 10.824 | 4 | −97611.07988 | 0.7306 6.0044 | 0.007 | 0.0130 |
